# A search for the full decomposition for S1: CeCr2AgO8

Its self-consistent runs, the preliminary ones and those for corrections included. Energies and band edges depend on the cutoff and k-points, and different programs and functionals share no zero
| Program | Functional | Cutoff (eV) | Cell | Å³/atom | k-points | Energy (eV) | Pressure (GPa) | Largest force (eV/Å) |
| --- | --- | --- | --- | --- | --- | --- | --- | --- |
| VASP | r2scan+rvv10 (spin) | 500 | Ce1O2 | 13.376 | 10 | −53.44395 |  | 0.0000 |
| VASP | r2scan+rvv10 | 600 | Ce1O2 | 13.320 | 8 | −53.45050 | −0.013 | 0.0000 |
| VASP | r2scan+rvv10 | 600 | Ce1O2 | 13.320 | 29 | −53.45073 | −0.040 | 0.0000 |
| VASP | r2scan+rvv10 (spin) | 500 | Cr2O4 | 9.446 | 15 | −69.44684 |  | 0.5802 |
| VASP | r2scan+rvv10 (spin) | 600 | Cr2O4 | 9.347 | 24 | −69.55404 | 0.159 | 0.0104 |
| VASP | r2scan+rvv10 | 500 | Cr2O4 | 9.347 | 36 | −67.06453 |  | 0.4733 |
| VASP | r2scan+rvv10 (spin) | 500 | Cr2O4 | 9.347 | 36 | −69.50842 |  | 0.0402 |
| VASP | r2scan+rvv10 (spin) | 500 | Cr2O4 | 9.347 | 36 | −69.07031 |  | 0.0189 |
| VASP | r2scan+rvv10 (spin) | 500 | Cr4O8 | 9.347 | 27 | −138.33828 |  | 0.5509 |
| VASP | r2scan+rvv10 (spin) | 500 | Cr2O4 | 9.347 | 36 | −69.50250 |  | 0.0164 |
| VASP | r2scan+rvv10 (spin) | 500 | Cr4O8 | 9.347 | 28 | −138.38355 |  | 0.1858 |
| VASP | r2scan+rvv10 (spin) | 500 | Cr4O8 | 9.347 | 20 | −138.32255 |  | 0.5496 |
| VASP | r2scan+rvv10 (spin) | 500 | Cr2O4 | 10.667 | 33 | −68.79815 |  | 0.2760 |
| VASP | r2scan+rvv10 (spin) | 500 | Cr2O4 | 10.667 | 33 | −68.33418 |  | 0.6252 |
| VASP | r2scan+rvv10 (spin) | 500 | Cr4O8 | 10.667 | 18 | −136.88034 |  | 0.5671 |
| VASP | r2scan+rvv10 (spin) | 600 | Cr4O8 | 9.329 | 15 | −138.52762 | 0.012 | 0.0085 |
| VASP | r2scan+rvv10 (spin) | 600 | Cr2O4 | 9.347 | 90 | −69.55144 | 0.165 | 0.0389 |
| VASP | r2scan+rvv10 (spin) | 600 | Cr4O8 | 9.329 | 50 | −138.52613 | 0.019 | 0.0126 |
| VASP | r2scan+rvv10 (spin) | 500 | Cr4Ag4O14 | 14.417 | 14 | −252.02058 |  | 0.5790 |
| VASP | r2scan+rvv10 | 600 | Cr4Ag4O14 | 12.782 | 10 | −252.68098 | −0.018 | 0.0213 |
| VASP | r2scan+rvv10 | 600 | Cr4Ag4O14 | 12.779 | 10 | −252.68091 | −0.023 | 0.0058 |
| VASP | r2scan+rvv10 | 600 | Cr4Ag4O14 | 12.779 | 38 | −252.68168 | −0.033 | 0.0062 |
| VASP | r2scan+rvv10 (spin) | 500 | Cr4Ag4O14 | 14.417 | 26 | −252.01988 |  | 0.5800 |
| VASP | r2scan+rvv10 (spin) | 500 | Cr4Ag4O14 | 14.417 | 26 | −252.01989 |  | 0.5796 |
| VASP | r2scan+rvv10 | 500 | Cr4Ag4O14 | 12.779 | 10 | −252.52367 |  | 0.0121 |
| VASP | r2scan+rvv10 (spin) | 500 | Cr4Ag4O14 | 14.417 | 26 | −252.01989 |  | 0.5792 |
| VASP | r2scan+rvv10 (spin) | 500 | Cr2O4 | 9.441 | 15 | −69.49959 |  | 0.0066 |
| VASP | r2scan+rvv10 (spin) | 600 | Cr2O4 | 9.351 | 24 | −69.55397 | 0.070 | 0.0089 |
| VASP | r2scan+rvv10 | 500 | Cr2O4 | 9.351 | 36 | −67.06224 |  | 0.4784 |
| VASP | r2scan+rvv10 (spin) | 500 | Cr2O4 | 9.351 | 36 | −69.50834 |  | 0.0333 |
| VASP | r2scan+rvv10 (spin) | 500 | Cr2O4 | 9.351 | 36 | −69.07006 |  | 0.0233 |
| VASP | r2scan+rvv10 (spin) | 500 | Cr4O8 | 9.351 | 18 | −138.33702 |  | 0.5544 |
| VASP | r2scan+rvv10 (spin) | 500 | Cr2O4 | 9.351 | 36 | −69.50260 |  | 0.0087 |
| VASP | r2scan+rvv10 (spin) | 500 | Cr4O8 | 9.351 | 28 | −138.38333 |  | 0.1787 |
| VASP | r2scan+rvv10 (spin) | 500 | Cr4O8 | 9.351 | 20 | −138.32241 |  | 0.5362 |
| VASP | r2scan+rvv10 (spin) | 500 | Cr2O4 | 10.671 | 33 | −68.79477 |  | 0.2730 |
| VASP | r2scan+rvv10 (spin) | 500 | Cr2O4 | 10.671 | 33 | −68.33126 |  | 0.6328 |
| VASP | r2scan+rvv10 (spin) | 500 | Cr4O8 | 10.671 | 18 | −136.87305 |  | 0.5643 |
| VASP | r2scan+rvv10 (spin) | 600 | Cr2O4 | 9.351 | 90 | −69.55148 | 0.059 | 0.0321 |
| VASP | r2scan+rvv10 (spin) | 500 | Cr4Ag4O14 | 13.653 | 14 | −252.29345 |  | 0.5054 |
| VASP | r2scan+rvv10 | 600 | Cr4Ag4O14 | 12.775 | 10 | −252.68067 | 0.044 | 0.0233 |
| VASP | r2scan+rvv10 | 600 | Cr4Ag4O14 | 12.775 | 38 | −252.68161 | −0.000 | 0.0224 |
